# The study of a defect in HSE06 for S2: MgCu2Se3O8

Its self-consistent runs, the preliminary ones and those for corrections included. Energies and band edges depend on the cutoff and k-points, and different programs and functionals share no zero. A gap that is reported also takes in k-points off these meshes
| Program | Functional | Cutoff (eV) | Cell | Å³/atom | k-points | Energy (eV) | Band edges on its mesh (eV) | Pressure (GPa) | Largest force (eV/Å) |
| --- | --- | --- | --- | --- | --- | --- | --- | --- | --- |
| Our DFT code | r2scan+rvv10 | 500 | Cu8Mg4Se12O32 | 13.459 | 8 | −144627.65893 | 7.7799 9.7761 | −0.298 | 0.1853 |
| Our DFT code | r2scan+rvv10 | 500 | Cu8Mg4Se12O32 | 13.484 | 8 | −144627.66750 | 7.7533 9.7841 | −0.004 | 0.0065 |
| Our DFT code | r2scan+rvv10 | 500 | Cu8Mg4Se12O32 | 13.484 | 31 | −144627.66758 | 7.7612 9.7679 | −0.004 | 0.0065 |
| Our DFT code | r2scan (the frozen core as stored) | 500 | Cu8Mg4Se12O32 | 13.484 | 8 | −144662.46525 | 7.7749 9.8099 | 1.030 | 0.0850 |
| Our DFT code | r2scan (the frozen core as stored) | 500 | Cu8Mg4Se12O32 | 13.484 | 31 | −144662.46532 | 7.7825 9.7961 | 1.030 | 0.0850 |
| Our DFT code | r2scan (the frozen core as stored) | 500 | Cu8Mg4Se12O32 | 13.484 | 31 | −144662.46532 | 7.7825 9.7961 |  |  |
| Our DFT code | hse06 (the frozen core as stored) | 500 | Cu8Mg4Se12O32 | 13.484 | 4 | −144459.45519 | 6.9452 10.1497 |  |  |
| Our DFT code | r2scan (the frozen core as stored) | 500 | Cu8Mg4Se12O32 | 13.484 | 18 | −144662.46536 | 7.7808 9.7917 | 1.030 | 0.0850 |
| VASP | r2scan | 420 | Cu8Mg4Se12O32 | 13.484 | 18 | −525.15742 |  | −0.586 | 0.2740 |
| VASP | r2scan+rvv10 | 420 | Cu8Mg4Se12O32 | 13.484 | 18 | −514.41352 |  | −1.553 | 0.3504 |
| Our DFT code | r2scan | 500 | Cu8Mg4Se12O32 | 13.484 | 8 | −144662.40064 | 7.7763 9.8128 | 1.070 | 0.0752 |
| Our DFT code | r2scan | 500 | Cu8Mg4Se12O32 | 13.484 | 31 | −144662.40072 | 7.7839 9.7990 | 1.070 | 0.0752 |
| Our DFT code | r2scan | 500 | Cu8Mg4Se12O32 | 13.484 | 8 | −144662.40064 | 7.7763 9.8128 |  |  |
| Our DFT code | r2scan | 500 | Cu8Mg4Se12O32 | 13.484 | 13 | −144662.40071 | 7.7815 9.7937 |  |  |

Its other runs
| Program | Run | Functional | Cutoff or basis | Atoms | k-mesh | Charge | Energy (eV) | Levels round the gap (eV) |
| --- | --- | --- | --- | --- | --- | --- | --- | --- |
| VASP | supercell | pbesol | 300 eV | 112 | one point |  | −616.11208 | 3.699 3.719 5.470 5.530 |
| VASP | supercell | pbesol | 300 eV | 112 | one point | -1 | −609.47808 | 4.075 4.649 5.421 5.507 |
| VASP | supercell | pbesol | 300 eV | 112 | one point | -1 | −609.49049 | 4.327 4.505 5.472 5.526 |
| VASP | supercell | pbesol | 300 eV | 112 | one point | -1 | −609.23276 | 4.470 4.727 5.455 5.509 |
| VASP | supercell | pbesol | 300 eV | 112 | one point | +1 | −617.06645 | 3.515 3.534 3.566 5.499 |
| VASP | supercell | pbesol | 300 eV | 112 | one point | +1 | −617.06708 | 3.516 3.533 3.565 5.496 |
| VASP | supercell | pbesol | 300 eV | 112 | one point | +1 | −617.06694 | 3.515 3.534 3.570 5.492 |
| VASP | supercell | pbesol | 300 eV | 112 | one point | -3 | −600.66447 | 4.130 4.220 4.269 5.460 |
| VASP | supercell | pbesol | 300 eV | 112 | one point | -3 | −600.66191 | 4.136 4.230 4.272 5.457 |
| VASP | supercell | pbesol | 300 eV | 112 | one point | -3 | −600.65952 | 4.136 4.223 4.273 5.459 |
| VASP | supercell | pbesol | 300 eV | 112 | one point | -3 | −600.64793 | 4.128 4.234 4.267 5.455 |
| VASP | supercell | pbesol | 300 eV | 112 | one point | -3 | −600.66240 | 4.132 4.228 4.270 5.459 |
| VASP | supercell | pbesol | 300 eV | 112 | one point | -2 | −604.82005 | 3.834 4.020 4.379 5.489; 3.873 4.158 4.231 4.444 |
| VASP | supercell | pbesol | 300 eV | 112 | one point | -2 | −604.80663 | 3.861 3.942 3.990 5.492; 3.693 3.975 4.102 4.195 |
| VASP | supercell | pbesol | 300 eV | 112 | one point | -2 | −604.80721 | 3.759 4.009 4.340 5.478; 3.786 4.106 4.184 4.429 |
| VASP | supercell | pbesol | 300 eV | 112 | one point |  | −613.54425 | 3.661 3.689 5.479 5.530; 3.678 3.704 3.800 5.482 |
| VASP | supercell | pbesol | 300 eV | 112 | one point |  | −613.54553 | 3.655 3.695 5.479 5.530; 3.675 3.707 3.794 5.482 |
| VASP | supercell | r2scan+rvv10 | 420 eV | 112 | one point |  | −1028.95304 | 3.393 3.405 5.459 5.498 |
| VASP | supercell | r2scan+rvv10 | 420 eV | 112 | one point | -1 | −1026.26803 | 4.234 4.431 5.434 5.495 |
| VASP | supercell | r2scan+rvv10 | 420 eV | 112 | one point | +1 | −1033.23139 | 3.195 3.211 3.243 5.478 |
| VASP | supercell | r2scan+rvv10 | 420 eV | 112 | one point | -3 | −1018.05478 | 3.825 3.920 3.957 5.431 |
| VASP | supercell | r2scan+rvv10 | 420 eV | 112 | one point | -2 | −1022.02046 | 3.367 3.539 4.397 5.460; 3.434 3.795 3.849 4.290 |
| VASP | supercell | r2scan+rvv10 | 420 eV | 112 | one point |  | −1030.18828 | 3.390 3.404 5.459 5.507; 3.410 3.416 3.576 5.462 |
| VASP | supercell distorted for a carrier | pbesol | 300 eV | 112 | one point | -3 | −600.65750 | 4.131 4.228 4.269 5.460 |
| VASP | supercell distorted for a carrier | pbesol | 300 eV | 112 | one point | -3 | −600.45241 | 4.141 4.228 4.282 5.422 |
| VASP | supercell distorted for a carrier | pbesol | 300 eV | 112 | one point | -3 | −600.52033 | 4.132 4.230 4.271 5.449 |
| VASP | supercell distorted for a carrier | pbesol | 300 eV | 112 | one point | -3 | −600.51177 | 4.131 4.225 4.269 5.446 |
| VASP | supercell distorted for a carrier | pbesol | 300 eV | 112 | one point | -3 | −600.38474 | 4.140 4.235 4.281 5.425 |
| VASP | supercell | pbesol | 300 eV | 112 | one point |  | −615.10779 | 3.576 3.588 3.800 3.898 |
| VASP | supercell | hse06 | 420 eV | 112 | one point |  | −733.67352 | 2.624 2.649 5.825 5.882; 2.627 2.650 4.021 5.828 |
| VASP | supercell | hse06 | 420 eV | 112 | one point | -1 | −729.71379 | 3.431 3.654 5.798 5.875 |
| VASP | supercell | hse06 | 420 eV | 112 | one point |  | −736.65678 | 2.579 2.604 5.842 5.885 |
